# Thermal expansion and heat capacity: KH2Pb2AuO4, polymorph S72

The nominal charges in KH2Pb2AuO4 are K +1, H +1, Pb +2, Au +1 and O -2.

Thermal expansion and heat capacity of polymorph S72, from harmonic phonons in the learned potential
| At 300 K | Value | Error bar | The bar covers |
| --- | --- | --- | --- |
| Volume expansion, first order (10⁻⁶/K) | 73.3 | ±10.9 | supercell, mesh and strain; the two theories |
| Grüneisen parameter, αBV/Cv | 0.98 | ±0.14 | supercell, mesh and strain; the two theories |
| Cp (J/(K mol of atoms)) | 19.52 | ±0.18 | supercell, mesh and strain; the expansion's bar |
| Vibrational entropy (J/(K mol of atoms)) | 28.46 | ±0.01 | supercell, mesh and strain |
| Static bulk modulus (GPa) | 25.9 | ±0.3 | supercell, mesh and strain |
| Cp (J/(g K)) | 0.272 | ±0.002 | supercell, mesh and strain; the expansion's bar |
| Debye temperature of the hot limit, from the mean square frequency (K) | 1864 | not calculated | nothing |

Linear expansion of S72 at 300 K, to first order (10⁻⁶/K)
| Run | Along a | Along b | Along c | Least principal value | Middle | Greatest |
| --- | --- | --- | --- | --- | --- | --- |
| Main | 43.6 | 9.3 | 18.9 | −1.8 | 26.1 | 49.0 |
| Repeated with other settings | 41.4 | 10.5 | 20.2 | −0.8 | 28.7 | 45.6 |

Against temperature
| T (K) | Volume expansion, first order (10⁻⁶/K) | Volume expansion, quasi-harmonic over volume (10⁻⁶/K) | Cp, first order (J/(g K)) | Bulk modulus, quasi-harmonic over volume (GPa) |
| --- | --- | --- | --- | --- |
| 100 | 56.7 | 61.0 | 0.164 | 23.9 |
| 200 | 68.8 | 76.0 | 0.234 | 22.6 |
| 300 | 73.3 | none | 0.272 | none |
| 400 | 75.6 | none | 0.296 | none |
| 600 | 77.8 | none | 0.323 | none |

Sources of the error bar on the first-order volume expansion of S72, added in quadrature
| Source | Arithmetic | Change (10⁻⁶/K) |
| --- | --- | --- |
| supercell, mesh and strain | 73.43 − 73.30 | 0.13 |
| the two theories | (76.04 − 68.81) × 300/200 | 10.85 |

Limits and warnings
No bar covers anharmonicity beyond the quasi-harmonic level or the functional's error.
With the force constants interpolated between the supercell's own wave vectors, S72 has imaginary modes down to 0.23i THz, which are left out of any sum that meets them. At q = (0, 1/10, 1/10) in the conventional cell's reciprocal axes, interpolation gives 0.23i THz, and a supercell that holds that wave vector gives 0.21 THz. So that mode is an artefact of the interpolation.
In S72 50% of the rms force at 100 K isn't harmonic, so its values at that temperature and above are rough.
No separate long-range electric term is added to the phonons, so the splitting of longitudinal from transverse optical modes is missing at Γ and rough near it.
Values above room temperature assume that the phase survives.

Wall time and hardware
The relaxation and the phonons at rest, under strain and at each volume, with their tests, in the learned potential, for S72 (20 atoms in the cell): 77 s on one H100 and 20 CPU cores, both shared with up to five other calculations.
